# More states and competing phases in DFT: CaTi2V4O15

DFT here is VASP in r²SCAN+rVV10.

V2O5, as DFT relaxed it:
Pmmn (origin choice 1); a 3.535, b 11.566, c 4.216, α 90.0, β 90.0, γ 90.0
V 4e 0.000 0.148 0.889
O 2a 0.000 0.000 0.994
O 4e 0.000 0.147 0.514
O 4e 0.500 0.181 0.997

The relaxation of V2O5 on the coarser k-mesh, printed by the script:
step   energy/eV  volume/Å³  force/(eV/Å)  pressure/GPa  cycles
   1  -155.85503    175.729        0.9727        -3.795      15
   2  -155.86744    172.226        0.9131        -2.749      12
   3  -155.90783     172.54        0.1342        -0.493      11
   4   -155.9095    172.881        0.0607         0.057      11
   5  -155.90987    172.377        0.0051         0.055      11

VASP's OSZICAR for V2O5, on the final 7×6×2 k-mesh:
       N       E                     dE             d eps       ncg     rms          rms(c)
DAV:   1    -0.158293320659E+03   -0.15829E+03   -0.44968E+00  8780   0.592E+01    0.116E+01
DAV:   2    -0.159084954436E+03   -0.79163E+00   -0.77869E+00  9096   0.842E+01    0.171E+01
DAV:   3    -0.155965302990E+03    0.31197E+01   -0.21821E+00  8944   0.608E+01    0.175E+00
DAV:   4    -0.155945414626E+03    0.19888E-01   -0.48983E-01  8976   0.554E+00    0.153E+00
DAV:   5    -0.155911216288E+03    0.34198E-01   -0.35979E-02  9376   0.473E+00    0.421E-01
DAV:   6    -0.155918951172E+03   -0.77349E-02   -0.24174E-02  9376   0.313E+00    0.796E-01
DAV:   7    -0.155912242012E+03    0.67092E-02   -0.54969E-03  9200   0.227E+00    0.275E-01
DAV:   8    -0.155912257829E+03   -0.15817E-04   -0.10601E-03  8968   0.288E-01    0.193E-01
DAV:   9    -0.155912002742E+03    0.25509E-03   -0.26184E-04  8952   0.332E-01    0.113E-01
DAV:  10    -0.155911957955E+03    0.44787E-04   -0.56697E-05  8016   0.788E-02    0.893E-02
DAV:  11    -0.155911885437E+03    0.72518E-04   -0.10353E-04  8692   0.197E-01    0.266E-02
DAV:  12    -0.155911882150E+03    0.32870E-05   -0.13559E-05  5040   0.464E-02
   1 F= -.15591188E+03 E0= -.15591188E+03  d E =-.622960E-29

V3O7, as DFT relaxed it:
C2/c; a 21.820, b 3.649, c 18.151, α 90.0, β 96.4, γ 90.0
V 8f 0.532 0.247 0.445
V 8f 0.805 0.183 0.561
V 8f 0.838 0.254 0.746
V 4e 0.000 0.190 0.750
V 8f 0.831 0.243 0.377
O 8f 0.606 0.255 0.434
O 8f 0.995 0.751 0.359
O 8f 0.671 0.254 0.731
O 8f 0.787 0.254 0.453
O 8f 0.792 0.747 0.166
O 8f 0.818 0.745 0.348
O 8f 0.589 0.249 0.270
O 4e 0.000 0.256 0.250
O 8f 0.693 0.237 0.937
O 8f 0.600 0.257 0.588
O 8f 0.975 0.750 0.525

The relaxation of V3O7 on the coarser k-mesh, printed by the script:
step   energy/eV  volume/Å³  force/(eV/Å)  pressure/GPa  cycles
   1  -679.24173    767.899        1.8345        -7.896      28
   2  -679.56027    754.251        1.8267        -6.997      16
   3  -679.98964    742.361        1.4392        -4.786      13
   4  -680.30008    729.902        0.6033        -2.216      13
   5  -680.38117    717.363        0.0804         0.215      13
   6  -680.38868    718.403         0.062         0.112      13
   7  -680.39017    718.812        0.0344        -0.136      12
   8  -680.39053     718.06        0.0226        -0.039      12

VASP's OSZICAR for V3O7, on the final 7×2×2 k-mesh:
       N       E                     dE             d eps       ncg     rms          rms(c)
DAV:   1     0.143931551533E+05    0.14393E+05   -0.22529E+05 22240   0.221E+03
DAV:   2     0.268901378618E+04   -0.11704E+05   -0.11231E+05 30250   0.136E+03
DAV:   3    -0.256214003871E+03   -0.29452E+04   -0.27180E+04 38360   0.867E+02
DAV:   4    -0.987475591743E+03   -0.73126E+03   -0.69126E+03 39220   0.492E+02
DAV:   5    -0.109760785311E+04   -0.11013E+03   -0.10830E+03 38860   0.207E+02
DAV:   6    -0.111391544457E+04   -0.16308E+02   -0.16047E+02 39160   0.527E+01    0.104E+02
DAV:   7    -0.703635529894E+03    0.41028E+03   -0.23274E+02 35290   0.127E+02    0.576E+01
DAV:   8    -0.715806466211E+03   -0.12171E+02   -0.58631E+02 37130   0.145E+02    0.805E+01
DAV:   9    -0.739351738429E+03   -0.23545E+02   -0.10058E+02 37810   0.473E+01    0.884E+01
DAV:  10    -0.699232381974E+03    0.40119E+02   -0.22293E+01 37910   0.547E+01    0.623E+01
DAV:  11    -0.691974326992E+03    0.72581E+01   -0.67162E+00 37370   0.169E+01    0.578E+01
DAV:  12    -0.712842813648E+03   -0.20868E+02   -0.51024E+01 37320   0.497E+01    0.640E+01
DAV:  13    -0.696087303328E+03    0.16756E+02   -0.27722E+01 37890   0.430E+01    0.498E+01
DAV:  14    -0.691435595617E+03    0.46517E+01   -0.57271E+00 37950   0.141E+01    0.463E+01
DAV:  15    -0.686951702072E+03    0.44839E+01   -0.34504E+00 37280   0.132E+01    0.427E+01
DAV:  16    -0.685635964317E+03    0.13157E+01   -0.17478E+00 37890   0.642E+00    0.404E+01
DAV:  17    -0.684759099479E+03    0.87686E+00   -0.56396E-01 38100   0.464E+00    0.387E+01
DAV:  18    -0.684195136983E+03    0.56396E+00   -0.11642E-01 39190   0.230E+00    0.371E+01
DAV:  19    -0.683721757543E+03    0.47338E+00   -0.68541E-02 38200   0.197E+00    0.352E+01
DAV:  20    -0.683412275098E+03    0.30948E+00   -0.58338E-02 37890   0.151E+00    0.337E+01
DAV:  21    -0.683224862637E+03    0.18741E+00   -0.28493E-02 38560   0.112E+00    0.327E+01
DAV:  22    -0.682776110912E+03    0.44875E+00   -0.10148E-01 37120   0.262E+00    0.303E+01
DAV:  23    -0.682079835025E+03    0.69628E+00   -0.38988E-01 37280   0.516E+00    0.257E+01
DAV:  24    -0.681570419652E+03    0.50942E+00   -0.39838E-01 37840   0.481E+00    0.215E+01
DAV:  25    -0.681339881807E+03    0.23054E+00   -0.16442E-01 37630   0.314E+00    0.185E+01
DAV:  26    -0.681074811893E+03    0.26507E+00   -0.16567E-01 37000   0.340E+00    0.155E+01
DAV:  27    -0.680868327459E+03    0.20648E+00   -0.19053E-01 37560   0.334E+00    0.126E+01
DAV:  28    -0.680581469542E+03    0.28686E+00   -0.46968E-01 37010   0.578E+00    0.738E+00
DAV:  29    -0.680572512885E+03    0.89567E-02   -0.93866E-02 39590   0.166E+00    0.681E+00
DAV:  30    -0.680473753502E+03    0.98759E-01   -0.18818E-01 37020   0.338E+00    0.393E+00
DAV:  31    -0.680441501381E+03    0.32252E-01   -0.15939E-01 38680   0.259E+00    0.148E+00
DAV:  32    -0.680440117884E+03    0.13835E-02   -0.17383E-02 39180   0.709E-01    0.121E+00
DAV:  33    -0.680438167069E+03    0.19508E-02   -0.52577E-03 36770   0.298E-01    0.982E-01
DAV:  34    -0.680433375534E+03    0.47915E-02   -0.13283E-02 37240   0.905E-01    0.191E-01
DAV:  35    -0.680433851414E+03   -0.47588E-03   -0.32471E-03 37870   0.322E-01    0.259E-01
DAV:  36    -0.680433773492E+03    0.77921E-04   -0.86854E-04 33240   0.180E-01    0.138E-01
DAV:  37    -0.680433717146E+03    0.56347E-04   -0.26301E-04 27080   0.945E-02    0.102E-01
DAV:  38    -0.680433659319E+03    0.57827E-04   -0.12635E-04 23270   0.692E-02    0.664E-02
DAV:  39    -0.680433619694E+03    0.39625E-04   -0.16703E-04 25540   0.779E-02    0.295E-02
DAV:  40    -0.680433604964E+03    0.14730E-04   -0.84233E-05 21290   0.495E-02
   1 F= -.68043360E+03 E0= -.68043360E+03  d E =-.103330E-11  mag=     6.0000

V4O9, as DFT relaxed it:
Pnma; a 17.516, b 3.621, c 9.351, α 90.0, β 90.0, γ 90.0
V 4c 0.419 0.750 0.042
V 4c 0.493 0.250 0.272
V 4c 0.314 0.250 0.454
V 4c 0.165 0.250 0.203
O 4c 0.948 0.250 0.450
O 4c 0.344 0.250 0.655
O 4c 0.588 0.250 0.158
O 4c 0.260 0.750 0.813
O 4c 0.169 0.250 0.584
O 4c 0.392 0.250 0.358
O 4c 0.024 0.250 0.725
O 4c 0.954 0.750 0.911
O 4c 0.298 0.750 0.509

The relaxation of V4O9 on the coarser k-mesh, printed by the script:
step   energy/eV  volume/Å³  force/(eV/Å)  pressure/GPa  cycles
   1  -594.33339    636.982        1.0944        -8.942      31
   2  -594.90692     624.56        0.8639        -6.605      14
   3  -595.43699    609.945        0.4429        -3.876      14
   4  -595.63926    594.349        0.1992        -0.065      13
   5  -595.64249    591.195         0.251         0.473      13
   6  -595.66013    592.887        0.0494          0.03      13
   7  -595.65983    593.494        0.0458        -0.039      14
   8  -595.66003    593.494         0.046        -0.018      36
   9  -595.64798    593.265        0.1537         0.021      13
  10  -595.64538    592.617        0.2237        -0.034      13
  11  -595.66098    593.149         0.048         0.011      13
  12   -595.6614    593.011        0.0467        -0.043      15
  13  -595.66231    593.045        0.0096        -0.009      14

VASP's OSZICAR for V4O9, on the final 9×4×2 k-mesh:
       N       E                     dE             d eps       ncg     rms          rms(c)
DAV:   1     0.127827878394E+05    0.12783E+05   -0.19671E+05 36207   0.224E+03
DAV:   2     0.237850956757E+04   -0.10404E+05   -0.99917E+04 48582   0.138E+03
DAV:   3    -0.215896425862E+03   -0.25944E+04   -0.23982E+04 62604   0.880E+02
DAV:   4    -0.854254609636E+03   -0.63836E+03   -0.60296E+03 64044   0.497E+02
DAV:   5    -0.950707351368E+03   -0.96453E+02   -0.94620E+02 63315   0.212E+02
DAV:   6    -0.965052504242E+03   -0.14345E+02   -0.14072E+02 64008   0.546E+01    0.943E+01
DAV:   7    -0.617362358447E+03    0.34769E+03   -0.19900E+02 57456   0.125E+02    0.523E+01
DAV:   8    -0.621005478712E+03   -0.36431E+01   -0.48967E+02 60489   0.141E+02    0.681E+01
DAV:   9    -0.643555536689E+03   -0.22550E+02   -0.82007E+01 62379   0.460E+01    0.779E+01
DAV:  10    -0.615326527979E+03    0.28229E+02   -0.15588E+01 62298   0.472E+01    0.578E+01
DAV:  11    -0.613144229009E+03    0.21823E+01   -0.34899E+00 61407   0.976E+00    0.559E+01
DAV:  12    -0.599367956909E+03    0.13776E+02   -0.12814E+01 61362   0.362E+01    0.442E+01
DAV:  13    -0.598015602579E+03    0.13524E+01   -0.51557E+00 61893   0.156E+01    0.429E+01
DAV:  14    -0.600799078095E+03   -0.27835E+01   -0.70579E+00 60147   0.127E+01    0.481E+01
DAV:  15    -0.607362077704E+03   -0.65630E+01   -0.15447E+01 59364   0.216E+01    0.580E+01
DAV:  16    -0.599792073949E+03    0.75700E+01   -0.17778E+01 61272   0.228E+01    0.453E+01
DAV:  17    -0.607502946097E+03   -0.77109E+01   -0.11580E+02 59391   0.513E+01    0.339E+01
DAV:  18    -0.601615790768E+03    0.58872E+01   -0.13887E+01 62298   0.253E+01    0.301E+01
DAV:  19    -0.600263250382E+03    0.13525E+01   -0.17028E+00 61704   0.685E+00    0.286E+01
DAV:  20    -0.599861202999E+03    0.40205E+00   -0.11722E+00 62856   0.567E+00    0.259E+01
DAV:  21    -0.598801318633E+03    0.10599E+01   -0.31577E-01 60651   0.408E+00    0.232E+01
DAV:  22    -0.598840772961E+03   -0.39454E-01   -0.10450E-01 63846   0.177E+00    0.220E+01
DAV:  23    -0.598728748966E+03    0.11202E+00   -0.18028E-01 60975   0.268E+00    0.196E+01
DAV:  24    -0.597751423597E+03    0.97733E+00   -0.26987E-01 60111   0.475E+00    0.166E+01
DAV:  25    -0.597054347259E+03    0.69708E+00   -0.36751E-01 61632   0.422E+00    0.136E+01
DAV:  26    -0.596486953979E+03    0.56739E+00   -0.35311E-01 60660   0.462E+00    0.110E+01
DAV:  27    -0.595778864205E+03    0.70809E+00   -0.16710E+00 60237   0.846E+00    0.604E+00
DAV:  28    -0.595696257127E+03    0.82607E-01   -0.57925E-01 63909   0.453E+00    0.384E+00
DAV:  29    -0.595688943673E+03    0.73135E-02   -0.69694E-02 62181   0.142E+00    0.324E+00
DAV:  30    -0.595645717578E+03    0.43226E-01   -0.12551E-01 60201   0.206E+00    0.190E+00
DAV:  31    -0.595637537606E+03    0.81800E-02   -0.65936E-02 60948   0.142E+00    0.128E+00
DAV:  32    -0.595634075509E+03    0.34621E-02   -0.24696E-02 60678   0.889E-01    0.830E-01
DAV:  33    -0.595630305258E+03    0.37703E-02   -0.22690E-02 60543   0.996E-01    0.308E-01
DAV:  34    -0.595630190942E+03    0.11432E-03   -0.47409E-03 64305   0.358E-01    0.136E-01
DAV:  35    -0.595630174766E+03    0.16176E-04   -0.12275E-03 55620   0.147E-01    0.119E-01
DAV:  36    -0.595630171607E+03    0.31593E-05   -0.39953E-04 49518   0.956E-02    0.927E-02
DAV:  37    -0.595630137707E+03    0.33900E-04   -0.11309E-04 38970   0.866E-02    0.513E-02
DAV:  38    -0.595630158131E+03   -0.20424E-04   -0.48925E-05 31041   0.876E-02    0.550E-02
DAV:  39    -0.595630161530E+03   -0.33992E-05   -0.83616E-05 38457   0.456E-02
   1 F= -.59563016E+03 E0= -.59561561E+03  d E =-.291013E-01  mag=     8.0001

V6O13, as DFT relaxed it:
C2/m; a 11.839, b 3.653, c 10.097, α 90.0, β 100.7, γ 90.0
V 4i 0.790 0.500 0.637
V 4i 0.588 0.000 0.637
V 4i 0.647 0.000 0.999
O 4i 0.614 0.000 0.804
O 4i 0.823 0.500 0.802
O 4i 0.937 0.500 0.592
O 4i 0.620 0.500 0.614
O 4i 0.748 0.500 0.407
O 2b 0.000 0.500 0.000
O 4i 0.680 0.500 0.001

The relaxation of V6O13 on the coarser k-mesh, printed by the script:
step   energy/eV  volume/Å³  force/(eV/Å)  pressure/GPa  cycles
   1  -219.86629    216.812        0.8642        -3.033       5
   2  -219.93059    214.134        0.3429        -0.102      12
   3  -219.93849    213.897        0.0936         0.403      14
   4  -219.94083    214.197        0.0791         0.156      14
   5  -219.94064    214.197        0.0795         0.133      49
   6  -219.94128    214.332        0.0543         0.006      15
   7  -219.94164    214.417        0.0215         0.033      13
   8  -219.94172    214.497        0.0098        -0.079      16

VASP's OSZICAR for V6O13, on the final 10×6×4 k-mesh:
       N       E                     dE             d eps       ncg     rms          rms(c)
DAV:   1    -0.219942204507E+03   -0.21994E+03   -0.91800E-05 67015   0.141E-01    0.110E-02
DAV:   2    -0.219942204905E+03   -0.39840E-06   -0.12982E-05 52250   0.420E-02    0.415E-03
DAV:   3    -0.219942205226E+03   -0.32053E-06   -0.31084E-06 44440   0.297E-02    0.241E-03
DAV:   4    -0.219942205490E+03   -0.26437E-06   -0.18714E-06 41630   0.207E-02    0.171E-03
DAV:   5    -0.219942205688E+03   -0.19847E-06   -0.13735E-06 38960   0.190E-02
   1 F= -.21994221E+03 E0= -.21993240E+03  d E =-.196154E-01  mag=     4.0000

TiVO4, as DFT relaxed it:
C2/m; a 12.135, b 3.722, c 6.441, α 90.0, β 107.0, γ 90.0
Ti 4i 0.899 0.000 0.302
V 4i 0.803 0.000 0.719
O 4i 0.633 0.500 0.014
O 4i 0.558 0.500 0.372
O 4i 0.738 0.000 0.355
O 4i 0.641 0.000 0.714
Ti has 6 O at 1.84–2.09 Å; V has 5 O at 1.67–1.96 Å, not counting any longer bonds; Ti–Ti contacts of 2.97 Å.

The relaxation of TiVO4 on the coarser k-mesh, printed by the script:
step   energy/eV  volume/Å³  force/(eV/Å)  pressure/GPa  cycles
   1  -143.78605    140.766        0.3978        -2.648      26
   2  -143.81077    139.103         0.062        -0.078      12
   3  -143.81153    138.924        0.0261         0.198      12
   4  -143.81181    139.059         0.004         0.034      14

VASP's OSZICAR for TiVO4, on the final 7×4×4 k-mesh:
       N       E                     dE             d eps       ncg     rms          rms(c)
DAV:   1     0.264952236681E+04    0.26495E+04   -0.47524E+04 17024   0.204E+03
DAV:   2     0.359936629922E+03   -0.22896E+04   -0.21982E+04 22730   0.124E+03
DAV:   3    -0.136514455190E+03   -0.49645E+03   -0.45903E+03 29378   0.634E+02
DAV:   4    -0.218181236057E+03   -0.81667E+02   -0.78812E+02 30224   0.286E+02
DAV:   5    -0.227330743349E+03   -0.91495E+01   -0.89774E+01 29208   0.881E+01
DAV:   6    -0.228769910290E+03   -0.14392E+01   -0.14106E+01 30144   0.316E+01    0.397E+01
DAV:   7    -0.151022848712E+03    0.77747E+02   -0.42806E+01 26896   0.957E+01    0.227E+01
DAV:   8    -0.144587171719E+03    0.64357E+01   -0.77583E+01 28520   0.100E+02    0.192E+01
DAV:   9    -0.144504898851E+03    0.82273E-01   -0.18974E+01 28082   0.941E+01    0.133E+01
DAV:  10    -0.143542099122E+03    0.96280E+00   -0.25878E+00 29296   0.320E+01    0.905E+00
DAV:  11    -0.143868981324E+03   -0.32688E+00   -0.86976E-01 28252   0.107E+01    0.562E+00
DAV:  12    -0.143845072908E+03    0.23908E-01   -0.28866E-01 28880   0.858E+00    0.167E+00
DAV:  13    -0.143813856068E+03    0.31217E-01   -0.11635E-01 29734   0.589E+00    0.544E-01
DAV:  14    -0.143815530844E+03   -0.16748E-02   -0.44259E-02 28872   0.321E+00    0.626E-01
DAV:  15    -0.143810971967E+03    0.45589E-02   -0.14664E-02 28680   0.230E+00    0.218E-01
DAV:  16    -0.143811127910E+03   -0.15594E-03   -0.58922E-03 30184   0.856E-01    0.151E-01
DAV:  17    -0.143811115983E+03    0.11927E-04   -0.79234E-04 28924   0.410E-01    0.606E-02
DAV:  18    -0.143811198787E+03   -0.82804E-04   -0.38725E-04 26744   0.148E-01    0.424E-02
DAV:  19    -0.143811213910E+03   -0.15123E-04   -0.13766E-04 27878   0.168E-01    0.190E-02
DAV:  20    -0.143811217279E+03   -0.33695E-05   -0.50326E-05 23800   0.867E-02    0.167E-02
DAV:  21    -0.143811214631E+03    0.26480E-05   -0.80932E-06 13910   0.612E-02
   1 F= -.14381121E+03 E0= -.14381121E+03  d E =-.790250E-27  mag=     2.0000

Ca2V2O7, as DFT relaxed it:
P-1; a 6.621, b 6.869, c 6.958, α 86.4, β 64.0, γ 83.6
Ca 2i 0.271 0.565 0.267
Ca 2i 0.743 0.842 0.330
V 2i 0.725 0.944 0.845
V 2i 0.194 0.665 0.771
O 2i 0.748 0.778 0.674
O 2i 0.358 0.816 0.576
O 2i 0.341 0.554 0.901
O 2i 0.895 0.123 0.729
O 2i 0.050 0.197 0.059
O 2i 0.467 0.101 0.868
O 2i 0.128 0.491 0.645
Ca has 6 or 7 O at 2.29–2.51 Å; V–V contacts of 2.86 Å.

The relaxation of Ca2V2O7 on the coarser k-mesh, printed by the script:
step   energy/eV  volume/Å³  force/(eV/Å)  pressure/GPa  cycles
   1  -258.00755     291.08        0.5106        -3.012      12
   2  -258.04113    285.282        0.5502        -2.022      14
   3   -258.0616    281.505        0.0791         0.912      13
   4  -258.07277    283.295        0.0424         0.121      15
   5  -258.07246    283.117        0.0188        -0.143      12
   6   -258.0723    282.489        0.0302        -0.023      13

VASP's OSZICAR for Ca2V2O7, on the final 4×4×4 k-mesh:
       N       E                     dE             d eps       ncg     rms          rms(c)
DAV:   1    -0.259410921088E+03   -0.25941E+03   -0.57990E+00 15272   0.390E+01    0.801E+00
DAV:   2    -0.259337644314E+03    0.73277E-01   -0.43050E+00 15368   0.485E+01    0.997E+00
DAV:   3    -0.258080862709E+03    0.12568E+01   -0.11812E+00 15376   0.336E+01    0.170E+00
DAV:   4    -0.258080666639E+03    0.19607E-03   -0.24980E-01 16128   0.455E+00    0.104E+00
DAV:   5    -0.258076754381E+03    0.39123E-02   -0.26347E-02 15344   0.234E+00    0.671E-01
DAV:   6    -0.258075100481E+03    0.16539E-02   -0.87294E-03 15424   0.152E+00    0.401E-01
DAV:   7    -0.258075312203E+03   -0.21172E-03   -0.29807E-03 16184   0.520E-01    0.232E-01
DAV:   8    -0.258074934852E+03    0.37735E-03   -0.97529E-04 15472   0.492E-01    0.103E-01
DAV:   9    -0.258074927566E+03    0.72860E-05   -0.18688E-04 15320   0.144E-01    0.414E-02
DAV:  10    -0.258074927327E+03    0.23979E-06   -0.37530E-05 11128   0.707E-02
   1 F= -.25807493E+03 E0= -.25807493E+03  d E =-.203664E-20
